# HSE06 under pressure for S3: Cs3ReS3F

Its self-consistent runs, the preliminary ones and those for corrections included. Energies and band edges depend on the cutoff and k-points, and different programs and functionals share no zero. A gap that is reported also takes in k-points off these meshes
| Program | Functional | Cutoff (eV) | Cell | Å³/atom | k-points | Energy (eV) | Band edges on its mesh (eV) | Pressure (GPa) | Largest force (eV/Å) |
| --- | --- | --- | --- | --- | --- | --- | --- | --- | --- |
| Our DFT code | r2scan+rvv10 | 500 | Cs6Re2S6F2 | 30.094 | 32 | −62926.53063 | 5.8192 7.0785 | −0.045 | 0.0010 |
| Our DFT code | r2scan+rvv10 | 500 | Cs6Re2S6F2 | 30.397 | 32 | −62926.52419 | 5.7247 6.9998 | −0.264 | 0.0005 |
| Our DFT code | r2scan+rvv10 | 500 | Cs6Re2S6F2 | 30.397 | 32 | −62926.52400 | 5.7310 6.9914 | −0.279 | 0.0005 |
| Our DFT code | r2scan+rvv10 | 500 | Cs6Re2S6F2 | 30.397 | 32 | −62926.52339 | 5.7142 6.9850 | −0.255 | 0.0003 |
| Our DFT code | r2scan+rvv10 | 500 | Cs6Re2S6F2 | 30.094 | 32 | −62926.52667 | 5.8207 7.0797 | −0.044 | 0.0013 |
| Our DFT code | r2scan+rvv10 | 500 | Cs6Re2S6F2 | 29.498 | 32 | −62926.51943 | 6.0186 7.2555 | 0.436 | 0.0020 |
| Our DFT code | r2scan+rvv10 | 500 | Cs6Re2S6F2 | 30.702 | 32 | −62926.51467 | 5.6258 6.9067 | −0.467 | 0.0006 |
| Our DFT code | r2scan+rvv10 | 500 | Cs6Re2S6F2 | 29.498 | 32 | −62926.51948 | 6.0189 7.2551 | 0.435 | 0.0021 |
| Our DFT code | r2scan+rvv10 | 500 | Cs6Re2S6F2 | 30.702 | 32 | −62926.51464 | 5.6257 6.9071 | −0.467 | 0.0007 |
| Our DFT code | hse06 | 500 | Cs6Re2S6F2 | 30.094 | 10 | −62839.64464 | 5.4803 7.4404 |  |  |
| Our DFT code | r2scan+rvv10 | 500 | Cs6Re2S6F2 | 29.498 | 10 | −62926.51948 | 6.0024 7.3603 |  |  |
| Our DFT code | r2scan+rvv10 | 500 | Cs6Re2S6F2 | 30.094 | 10 | −62926.53061 | 5.8061 7.1829 |  |  |
| Our DFT code | r2scan+rvv10 | 500 | Cs6Re2S6F2 | 30.702 | 10 | −62926.51465 | 5.6154 7.0105 |  |  |
| Our DFT code | hse06 | 500 | Cs6Re2S6F2 | 29.498 | 10 | −62839.56077 | 5.6692 7.6132 |  |  |
| Our DFT code | hse06 | 500 | Cs6Re2S6F2 | 30.094 | 10 | −62839.64484 | 5.4747 7.4386 |  |  |
| Our DFT code | hse06 | 500 | Cs6Re2S6F2 | 30.702 | 10 | −62839.70361 | 5.2859 7.2689 |  |  |
